# Ordering by a cluster expansion and Monte Carlo: Ba4SnW3O14

DFT here is VASP in r²SCAN+rVV10.

## The cells

The lattice of Ba4SnW3O14 (F1), in its primitive cell (Å, degrees and fractional coordinates), with the shared sites' fillings Sn 0.2, Ba 0.8
P1; a 7.081, b 7.206, c 13.822, α 96.4, β 103.2, γ 100.4
Sn/Ba 0.643 0.782 0.265
W 0.960 0.072 0.489
W 0.161 0.759 0.292
W 0.713 0.303 0.240
Sn/Ba 0.053 0.042 0.015
Sn/Ba 0.230 0.259 0.278
Sn/Ba 0.983 0.576 0.486
Sn/Ba 0.986 0.535 0.039
O 0.327 0.734 0.034
O 0.919 0.538 0.281
O 0.470 0.156 0.173
O 0.591 0.439 0.328
O 0.371 0.965 0.328
O 0.174 0.261 0.475
O 0.282 0.656 0.412
O 0.818 0.163 0.328
O 0.007 0.854 0.193
O 0.834 0.234 0.137
O 0.250 0.599 0.210
O 0.731 0.865 0.464
O 0.595 0.499 0.108
O 0.035 0.895 0.393
Sn/Ba 0.133 0.278 0.759
W 0.463 0.559 0.994
W 0.660 0.258 0.792
W 0.210 0.800 0.742
Sn/Ba 0.513 0.507 0.533
Sn/Ba 0.722 0.779 0.784
Sn/Ba 0.516 0.056 0.990
Sn/Ba 0.460 0.000 0.523
O 0.823 0.245 0.529
O 0.326 0.719 0.638
O 0.090 0.945 0.831
O 0.415 0.028 0.777
O 0.867 0.457 0.829
O 0.668 0.749 0.977
O 0.777 0.129 0.905
O 0.308 0.657 0.830
O 0.499 0.353 0.696
O 0.962 0.667 0.673
O 0.751 0.100 0.709
O 0.227 0.361 0.971
O 0.091 0.011 0.603
O 0.534 0.379 0.898

The last line of VASP's OSZICAR on the fine mesh, in eV for the primitive cell
F1-1, 44 atoms: 1 F= -.86933665E+03 E0= -.86933665E+03  d E =-.157576E-13
O2, 44 atoms: 1 F= -.86896978E+03 E0= -.86896978E+03  d E =-.321783E-26
O3, 44 atoms: 1 F= -.86883906E+03 E0= -.86883906E+03  d E =-.256854E-14
O4, 44 atoms: 1 F= -.86839152E+03 E0= -.86839152E+03  d E =-.152343E-39
O5, 44 atoms: 1 F= -.86835996E+03 E0= -.86835996E+03  d E =-.558021E-64
O6, 44 atoms: 1 F= -.86834493E+03 E0= -.86834493E+03  d E =-.857725E-44
O7, 44 atoms: 1 F= -.86830221E+03 E0= -.86830221E+03  d E =-.674626E-35
O8, 44 atoms: 1 F= -.86823794E+03 E0= -.86823794E+03  d E =-.413352E-28
O9, 44 atoms: 1 F= -.86818779E+03 E0= -.86818779E+03  d E =-.345221E-60
O10, 44 atoms: 1 F= -.86811640E+03 E0= -.86811640E+03  d E =-.147041E-56
O11, 44 atoms: 1 F= -.86794212E+03 E0= -.86794212E+03  d E =-.909739E-29
O12, 44 atoms: 1 F= -.86785716E+03 E0= -.86785716E+03  d E =-.423556E-53
O13, 44 atoms: 1 F= -.86773260E+03 E0= -.86773260E+03  d E =-.138622E-49
O14, 44 atoms: 1 F= -.86760523E+03 E0= -.86760523E+03  d E =-.668020E-29
O15, 44 atoms: 1 F= -.86757149E+03 E0= -.86757149E+03  d E =-.243874E-16
O16, 44 atoms: 1 F= -.86712405E+03 E0= -.86712405E+03  d E =-.109129E-25
O17, 44 atoms: 1 F= -.86705190E+03 E0= -.86705190E+03  d E =-.246794E-50
F1-SQS, 44 atoms: 1 F= -.86694540E+03 E0= -.86694540E+03  d E =-.146191E-13

Orderings in DFT, in meV per atom from the lowest. Those without an earlier name are named O with their rank
| Ordering | Atoms | Space group | Volume (Å³/atom) | Gap in r²SCAN+rVV10 (eV) | DFT | Predicted with it left out |
| --- | --- | --- | --- | --- | --- | --- |
| F1-1 | 44 | P1 | 15.67 | 3.138 | 0.00 | −1.75 |
| O2 | 44 | P1 | 15.10 | 2.524 | 8.34 | 10.27 |
| O3 | 44 | P1 | 15.46 | 2.495 | 11.31 | 15.02 |
| O4 | 44 | P1 | 15.18 | 2.726 | 21.48 | 19.16 |
| O5 | 44 | P1 | 15.47 | 2.777 | 22.20 | 25.32 |
| O6 | 44 | P1 | 15.51 | 2.864 | 22.54 | 25.82 |
| O7 | 44 | Cm | 14.90 | 2.497 | 23.51 | 18.54 |
| O8 | 44 | P1 | 15.22 | 2.484 | 24.97 | 22.51 |
| O9 | 44 | P1 | 15.27 | 2.625 | 26.11 | 26.91 |
| O10 | 44 | P1 | 15.24 | 2.843 | 27.73 | 26.04 |
| O11 | 44 | P1 | 15.31 | 2.759 | 31.69 | 33.56 |
| O12 | 44 | P1 | 15.05 | 2.485 | 33.62 | 37.76 |
| O13 | 44 | P1 | 15.00 | 2.449 | 36.46 | 38.53 |
| O14 | 44 | P1 | 15.00 | 2.524 | 39.35 | 43.00 |
| O15 | 44 | P1 | 15.04 | 2.780 | 40.12 | 36.07 |
| O16 | 44 | P1 | 14.97 | 2.474 | 50.29 | 51.70 |
| O17 | 44 | P1 | 14.94 | 2.499 | 51.93 | 49.41 |
| F1-SQS | 44 | P1 | 15.23 | 2.734 | 54.35 | 50.67 |

## The lowest new orderings as DFT relaxed them

## Every temperature

Canonical Monte Carlo (mchammer), cooling 16 boxes of 6×6×4 cells with 1440 shared sites, for about 170 kept sweeps at each temperature. Energies are from the lowest ordering in DFT, and ± is the standard error over the boxes. Vibrations are left out. The random limit has 42.95 meV per atom (± 2.27 over refits), and an entropy of 0.1137 k per atom, from which the rest is integrated. Its error grows on cooling, and can take it below zero. The ± over refits is of the random limit's height over the lowest ordering's fitted energy
| T (K) | Energy (meV/atom) | Heat capacity (k per shared site) | Entropy (k/atom) | Free energy (meV/atom) |
| --- | --- | --- | --- | --- |
| 40000 | 39.79 ± 0.04 | 0.003 ± 0.000 | 0.1133 | −350.64 |
| 16000 | 35.58 ± 0.03 | 0.022 ± 0.001 | 0.1111 | −117.64 |
| 9000 | 29.87 ± 0.03 | 0.077 ± 0.003 | 0.1054 | −51.86 |
| 6000 | 23.64 ± 0.04 | 0.149 ± 0.006 | 0.0953 | −25.65 |
| 4000 | 15.22 ± 0.02 | 0.281 ± 0.006 | 0.0750 | −10.62 |
| 3853 | 14.37 ± 0.02 | 0.299 ± 0.005 | 0.0725 | −9.69 |
| 3705 | 13.53 ± 0.03 | 0.309 ± 0.006 | 0.0699 | −8.78 |
| 3557 | 12.60 ± 0.02 | 0.318 ± 0.007 | 0.0669 | −7.91 |
| 3409 | 11.67 ± 0.02 | 0.315 ± 0.006 | 0.0638 | −7.08 |
| 3261 | 10.81 ± 0.02 | 0.331 ± 0.005 | 0.0608 | −6.28 |
| 3112 | 9.78 ± 0.02 | 0.353 ± 0.005 | 0.0570 | −5.52 |
| 3000 | 9.03 ± 0.02 | 0.346 ± 0.006 | 0.0542 | −4.99 |
| 2816 | 7.79 ± 0.02 | 0.365 ± 0.007 | 0.0493 | −4.16 |
| 2668 | 6.76 ± 0.02 | 0.345 ± 0.008 | 0.0449 | −3.56 |
| 2520 | 5.75 ± 0.02 | 0.343 ± 0.009 | 0.0404 | −3.02 |
| 2400 | 4.97 ± 0.03 | 0.310 ± 0.010 | 0.0367 | −2.62 |
| 2000 | 2.58 ± 0.04 | 0.238 ± 0.014 | 0.0240 | −1.55 |
| 1700 | 1.23 ± 0.03 | 0.185 ± 0.023 | 0.0155 | −1.04 |
| 1450 | 0.34 ± 0.04 | 0.111 ± 0.014 | 0.0088 | −0.77 |
| 1200 | −0.22 ± 0.02 | 0.057 ± 0.009 | 0.0039 | −0.63 |
| 1050 | −0.40 ± 0.03 | 0.027 ± 0.007 | 0.0021 | −0.59 |
| 900 | −0.50 ± 0.01 | 0.007 ± 0.002 | 0.0009 | −0.57 |
| 780 | −0.53 ± 0.01 | 0.007 ± 0.003 | 0.0004 | −0.56 |
| 680 | −0.56 ± 0.01 | 0.004 ± 0.002 | −0.0001 | −0.56 |
| 600 | −0.58 ± 0.00 | 0.000 ± 0.000 | −0.0003 | −0.56 |
| 520 | −0.58 ± 0.00 | 0.000 ± 0.000 | −0.0003 | −0.56 |
| 450 | −0.58 ± 0.00 | 0.000 ± 0.000 | −0.0003 | −0.56 |
| 390 | −0.58 ± 0.00 | 0.000 ± 0.000 | −0.0003 | −0.57 |
| 340 | −0.58 ± 0.00 | 0.000 ± 0.000 | −0.0003 | −0.57 |
| 300 | −0.58 ± 0.00 | 0.000 ± 0.000 | −0.0003 | −0.57 |
| 260 | −0.58 ± 0.00 | 0.000 ± 0.000 | −0.0003 | −0.57 |
| 225 | −0.58 ± 0.00 | 0.000 ± 0.000 | −0.0003 | −0.57 |
| 195 | −0.58 ± 0.00 | 0.000 ± 0.000 | −0.0003 | −0.57 |
| 170 | −0.58 ± 0.00 | 0.000 ± 0.000 | −0.0003 | −0.57 |
| 145 | −0.58 ± 0.00 | 0.000 ± 0.000 | −0.0003 | −0.57 |
| 125 | −0.58 ± 0.00 | 0.000 ± 0.000 | −0.0003 | −0.57 |
| 105 | −0.58 ± 0.00 | 0.000 ± 0.000 | −0.0003 | −0.57 |
| 90 | −0.58 ± 0.00 | 0.000 ± 0.000 | −0.0003 | −0.57 |
| 75 | −0.58 ± 0.00 | 0.000 ± 0.000 | −0.0003 | −0.58 |
| 62 | −0.58 ± 0.00 | 0.000 ± 0.000 | −0.0003 | −0.58 |
| 50 | −0.58 ± 0.00 | 0.000 ± 0.000 | −0.0003 | −0.58 |
| 40 | −0.58 ± 0.00 | 0.000 ± 0.000 | −0.0003 | −0.58 |

Order of Sn/Ba in those boxes. α is the Warren–Cowley parameter of a shell, with its number of neighbours: negative where unlike neighbours are commoner than by chance. The strongest wave's share of the occupations' variance, and the correlation beyond a quarter of the box along each axis (a root mean square), are near 0 without long-range order. Both leave out the order that comes from each element's preference for kinds of site, which the next table has, so they are also 0 in a crystal that is fully ordered in that way
| T (K) | α at 3.36 Å (0.2) | α at 3.65 Å (2.2) | α at 4.02 Å (0.6) | α at 4.35 Å (3) | α at 4.85 Å (1.4) | Strongest wave | Far along a | Far along b | Far along c |
| --- | --- | --- | --- | --- | --- | --- | --- | --- | --- |
| 40000 | −0.095 | −0.079 | 0.002 | 0.034 | 0.062 | 0.026 | 0.03 | 0.03 | 0.03 |
| 16000 | −0.220 | −0.201 | 0.020 | 0.077 | 0.145 | 0.026 | 0.03 | 0.03 | 0.03 |
| 9000 | −0.407 | −0.397 | 0.068 | 0.140 | 0.242 | 0.026 | 0.03 | 0.03 | 0.03 |
| 6000 | −0.599 | −0.647 | 0.163 | 0.209 | 0.336 | 0.025 | 0.03 | 0.03 | 0.03 |
| 4000 | −0.854 | −1.063 | 0.372 | 0.317 | 0.437 | 0.021 | 0.02 | 0.02 | 0.02 |
| 3853 | −0.897 | −1.107 | 0.397 | 0.329 | 0.444 | 0.020 | 0.02 | 0.02 | 0.02 |
| 3705 | −0.920 | −1.155 | 0.421 | 0.340 | 0.454 | 0.020 | 0.02 | 0.02 | 0.02 |
| 3557 | −0.958 | −1.209 | 0.454 | 0.354 | 0.463 | 0.019 | 0.02 | 0.02 | 0.02 |
| 3409 | −1.000 | −1.266 | 0.489 | 0.368 | 0.470 | 0.018 | 0.02 | 0.02 | 0.02 |
| 3261 | −1.038 | −1.316 | 0.516 | 0.381 | 0.479 | 0.017 | 0.02 | 0.02 | 0.02 |
| 3112 | −1.093 | −1.381 | 0.553 | 0.397 | 0.489 | 0.016 | 0.02 | 0.02 | 0.02 |
| 3000 | −1.134 | −1.430 | 0.584 | 0.409 | 0.494 | 0.015 | 0.02 | 0.02 | 0.02 |
| 2816 | −1.201 | −1.510 | 0.631 | 0.429 | 0.504 | 0.014 | 0.02 | 0.02 | 0.02 |
| 2668 | −1.265 | −1.578 | 0.672 | 0.445 | 0.512 | 0.013 | 0.02 | 0.02 | 0.02 |
| 2520 | −1.341 | −1.648 | 0.714 | 0.463 | 0.519 | 0.011 | 0.01 | 0.01 | 0.01 |
| 2400 | −1.402 | −1.703 | 0.746 | 0.477 | 0.525 | 0.010 | 0.01 | 0.01 | 0.01 |
| 2000 | −1.625 | −1.879 | 0.852 | 0.520 | 0.540 | 0.007 | 0.01 | 0.01 | 0.01 |
| 1700 | −1.799 | −1.981 | 0.912 | 0.547 | 0.549 | 0.004 | 0.00 | 0.01 | 0.01 |
| 1450 | −1.932 | −2.052 | 0.956 | 0.564 | 0.551 | 0.002 | 0.00 | 0.00 | 0.00 |
| 1200 | −2.039 | −2.096 | 0.982 | 0.576 | 0.553 | 0.001 | 0.00 | 0.00 | 0.00 |
| 1050 | −2.080 | −2.110 | 0.990 | 0.580 | 0.554 | 0.000 | 0.00 | 0.00 | 0.00 |
| 900 | −2.102 | −2.119 | 0.996 | 0.582 | 0.554 | 0.000 | 0.00 | 0.00 | 0.00 |
| 780 | −2.111 | −2.121 | 0.998 | 0.582 | 0.554 | 0.000 | 0.00 | 0.00 | 0.00 |
| 680 | −2.120 | −2.124 | 0.999 | 0.583 | 0.554 | 0.000 | 0.00 | 0.00 | 0.00 |
| 600 | −2.125 | −2.125 | 1.000 | 0.583 | 0.554 | 0.000 | 0.00 | 0.00 | 0.00 |
| 520 | −2.125 | −2.125 | 1.000 | 0.583 | 0.554 | 0.000 | 0.00 | 0.00 | 0.00 |
| 450 | −2.125 | −2.125 | 1.000 | 0.583 | 0.554 | 0.000 | 0.00 | 0.00 | 0.00 |
| 390 | −2.125 | −2.125 | 1.000 | 0.583 | 0.554 | 0.000 | 0.00 | 0.00 | 0.00 |
| 340 | −2.125 | −2.125 | 1.000 | 0.583 | 0.554 | 0.000 | 0.00 | 0.00 | 0.00 |
| 300 | −2.125 | −2.125 | 1.000 | 0.583 | 0.554 | 0.000 | 0.00 | 0.00 | 0.00 |
| 260 | −2.125 | −2.125 | 1.000 | 0.583 | 0.554 | 0.000 | 0.00 | 0.00 | 0.00 |
| 225 | −2.125 | −2.125 | 1.000 | 0.583 | 0.554 | 0.000 | 0.00 | 0.00 | 0.00 |
| 195 | −2.125 | −2.125 | 1.000 | 0.583 | 0.554 | 0.000 | 0.00 | 0.00 | 0.00 |
| 170 | −2.125 | −2.125 | 1.000 | 0.583 | 0.554 | 0.000 | 0.00 | 0.00 | 0.00 |
| 145 | −2.125 | −2.125 | 1.000 | 0.583 | 0.554 | 0.000 | 0.00 | 0.00 | 0.00 |
| 125 | −2.125 | −2.125 | 1.000 | 0.583 | 0.554 | 0.000 | 0.00 | 0.00 | 0.00 |
| 105 | −2.125 | −2.125 | 1.000 | 0.583 | 0.554 | 0.000 | 0.00 | 0.00 | 0.00 |
| 90 | −2.125 | −2.125 | 1.000 | 0.583 | 0.554 | 0.000 | 0.00 | 0.00 | 0.00 |
| 75 | −2.125 | −2.125 | 1.000 | 0.583 | 0.554 | 0.000 | 0.00 | 0.00 | 0.00 |
| 62 | −2.125 | −2.125 | 1.000 | 0.583 | 0.554 | 0.000 | 0.00 | 0.00 | 0.00 |
| 50 | −2.125 | −2.125 | 1.000 | 0.583 | 0.554 | 0.000 | 0.00 | 0.00 | 0.00 |
| 40 | −2.125 | −2.125 | 1.000 | 0.583 | 0.554 | 0.000 | 0.00 | 0.00 | 0.00 |

The three sizes side by side, as 4×4×2 / 6×6×2 / 6×6×4 cells, with about 2667 / 499 / 170 kept sweeps at each temperature. A larger box whose energy stays above a smaller one's may have fallen out of equilibrium, and its entropy is then too high
| T (K) | Energy (meV/atom) | Heat capacity (k per shared site) | Strongest wave of Sn/Ba |
| --- | --- | --- | --- |
| 40000 | 39.79 / 39.74 / 39.79 | 0.00 / 0.00 / 0.00 | 0.10 / 0.05 / 0.03 |
| 16000 | 35.53 / 35.50 / 35.58 | 0.02 / 0.02 / 0.02 | 0.10 / 0.05 / 0.03 |
| 9000 | 29.78 / 29.89 / 29.87 | 0.08 / 0.07 / 0.08 | 0.09 / 0.05 / 0.03 |
| 6000 | 23.46 / 23.58 / 23.64 | 0.15 / 0.16 / 0.15 | 0.09 / 0.05 / 0.02 |
| 4000 | 15.12 / 15.21 / 15.22 | 0.28 / 0.28 / 0.28 | 0.07 / 0.04 / 0.02 |
| 3853 | 14.34 / 14.36 / 14.37 | 0.30 / 0.31 / 0.30 | 0.07 / 0.04 / 0.02 |
| 3705 | 13.42 / 13.50 / 13.53 | 0.31 / 0.30 / 0.31 | 0.07 / 0.04 / 0.02 |
| 3557 | 12.47 / 12.58 / 12.60 | 0.31 / 0.31 / 0.32 | 0.07 / 0.03 / 0.02 |
| 3409 | 11.57 / 11.64 / 11.67 | 0.33 / 0.33 / 0.32 | 0.06 / 0.03 / 0.02 |
| 3261 | 10.62 / 10.72 / 10.81 | 0.33 / 0.33 / 0.33 | 0.06 / 0.03 / 0.02 |
| 3112 | 9.62 / 9.72 / 9.78 | 0.34 / 0.34 / 0.35 | 0.06 / 0.03 / 0.02 |
| 3000 | 8.81 / 8.96 / 9.03 | 0.35 / 0.34 / 0.35 | 0.05 / 0.03 / 0.02 |
| 2816 | 7.59 / 7.75 / 7.79 | 0.35 / 0.34 / 0.36 | 0.05 / 0.03 / 0.01 |
| 2668 | 6.59 / 6.74 / 6.76 | 0.34 / 0.35 / 0.35 | 0.04 / 0.02 / 0.01 |
| 2520 | 5.69 / 5.73 / 5.75 | 0.34 / 0.34 / 0.34 | 0.04 / 0.02 / 0.01 |
| 2400 | 4.91 / 4.96 / 4.97 | 0.32 / 0.33 / 0.31 | 0.03 / 0.02 / 0.01 |
| 2000 | 2.45 / 2.56 / 2.58 | 0.28 / 0.27 / 0.24 | 0.02 / 0.01 / 0.01 |
| 1700 | 1.02 / 1.08 / 1.23 | 0.22 / 0.22 / 0.19 | 0.01 / 0.01 / 0.00 |
| 1450 | 0.20 / 0.26 / 0.34 | 0.16 / 0.14 / 0.11 | 0.00 / 0.00 / 0.00 |
| 1200 | −0.38 / −0.30 / −0.22 | 0.07 / 0.06 / 0.06 | 0.00 / 0.00 / 0.00 |
| 1050 | −0.53 / −0.47 / −0.40 | 0.02 / 0.05 / 0.03 | 0.00 / 0.00 / 0.00 |
| 900 | −0.57 / −0.56 / −0.50 | 0.00 / 0.01 / 0.01 | 0.00 / 0.00 / 0.00 |
| 780 | −0.58 / −0.57 / −0.53 | 0.00 / 0.00 / 0.01 | 0.00 / 0.00 / 0.00 |
| 680 | −0.57 / −0.58 / −0.56 | 0.00 / 0.00 / 0.00 | 0.00 / 0.00 / 0.00 |
| 600 | −0.58 / −0.58 / −0.58 | 0.00 / 0.00 / 0.00 | 0.00 / 0.00 / 0.00 |
| 520 | −0.58 / −0.58 / −0.58 | 0.00 / 0.00 / 0.00 | 0.00 / 0.00 / 0.00 |
| 450 | −0.58 / −0.58 / −0.58 | 0.00 / 0.00 / 0.00 | 0.00 / 0.00 / 0.00 |
| 390 | −0.58 / −0.58 / −0.58 | 0.00 / 0.00 / 0.00 | 0.00 / 0.00 / 0.00 |
| 340 | −0.58 / −0.58 / −0.58 | 0.00 / 0.00 / 0.00 | 0.00 / 0.00 / 0.00 |
| 300 | −0.58 / −0.58 / −0.58 | 0.00 / 0.00 / 0.00 | 0.00 / 0.00 / 0.00 |
| 260 | −0.58 / −0.58 / −0.58 | 0.00 / 0.00 / 0.00 | 0.00 / 0.00 / 0.00 |
| 225 | −0.58 / −0.58 / −0.58 | 0.00 / 0.00 / 0.00 | 0.00 / 0.00 / 0.00 |
| 195 | −0.58 / −0.58 / −0.58 | 0.00 / 0.00 / 0.00 | 0.00 / 0.00 / 0.00 |
| 170 | −0.58 / −0.58 / −0.58 | 0.00 / 0.00 / 0.00 | 0.00 / 0.00 / 0.00 |
| 145 | −0.58 / −0.58 / −0.58 | 0.00 / 0.00 / 0.00 | 0.00 / 0.00 / 0.00 |
| 125 | −0.58 / −0.58 / −0.58 | 0.00 / 0.00 / 0.00 | 0.00 / 0.00 / 0.00 |
| 105 | −0.58 / −0.58 / −0.58 | 0.00 / 0.00 / 0.00 | 0.00 / 0.00 / 0.00 |
| 90 | −0.58 / −0.58 / −0.58 | 0.00 / 0.00 / 0.00 | 0.00 / 0.00 / 0.00 |
| 75 | −0.58 / −0.58 / −0.58 | 0.00 / 0.00 / 0.00 | 0.00 / 0.00 / 0.00 |
| 62 | −0.58 / −0.58 / −0.58 | 0.00 / 0.00 / 0.00 | 0.00 / 0.00 / 0.00 |
| 50 | −0.58 / −0.58 / −0.58 | 0.00 / 0.00 / 0.00 | 0.00 / 0.00 / 0.00 |
| 40 | −0.58 / −0.58 / −0.58 | 0.00 / 0.00 / 0.00 | 0.00 / 0.00 / 0.00 |
